# Ordering by a cluster expansion and Monte Carlo: K3AgSe2O6

DFT here is VASP in r²SCAN+rVV10.

## The cells

The lattice of K3AgSe2O6 (F1), in its primitive cell (Å, degrees and fractional coordinates), with the shared sites' fillings K 0.75, Ag 0.25
P-1; a 5.865, b 6.910, c 10.396, α 89.9, β 89.9, γ 89.1
O 0.689 0.232 0.051
O 0.487 0.242 0.365
O 0.047 0.242 0.327
O 0.311 0.768 0.949
O 0.963 0.732 0.106
O 0.788 0.770 0.441
O 0.212 0.230 0.559
O 0.363 0.805 0.196
O 0.953 0.758 0.673
O 0.637 0.195 0.804
O 0.513 0.758 0.635
O 0.037 0.268 0.894
K/Ag 0.750 0.851 0.906
K/Ag 0.248 0.008 0.757
K/Ag 0.752 0.992 0.243
K/Ag 0.250 0.149 0.094
K/Ag 0.743 0.141 0.568
K/Ag 0.257 0.859 0.432
Se 0.763 0.333 0.912
Se 0.237 0.667 0.088
Se 0.244 0.341 0.420
Se 0.756 0.659 0.580
K/Ag 0.266 0.506 0.755
K/Ag 0.734 0.494 0.245

The last line of VASP's OSZICAR on the fine mesh, in eV for the primitive cell
O2, 24 atoms: 1 F= -.24515483E+03 E0= -.24515483E+03  d E =-.157040E-19
O3, 48 atoms: 1 F= -.49027839E+03 E0= -.49027839E+03  d E =-.964742E-50
F1-5, 48 atoms: 1 F= -.49026024E+03 E0= -.49026024E+03  d E =-.465647E-52
O5, 24 atoms: 1 F= -.24510833E+03 E0= -.24510833E+03  d E =-.486675E-25
O6, 24 atoms: 1 F= -.24505225E+03 E0= -.24505225E+03  d E =-.238814E-12
O7, 24 atoms: 1 F= -.24503462E+03 E0= -.24503462E+03  d E =-.171211E-33
O9, 24 atoms: 1 F= -.24501233E+03 E0= -.24501233E+03  d E =-.178360E-35
O10, 24 atoms: 1 F= -.24499748E+03 E0= -.24499748E+03  d E =-.199863E-62
O11, 24 atoms: 1 F= -.24499263E+03 E0= -.24499263E+03  d E =-.550654E-61
F1-203, 48 atoms: 1 F= -.48995174E+03 E0= -.48995174E+03  d E =-.105224E-24
O13, 24 atoms: 1 F= -.24497554E+03 E0= -.24497554E+03  d E =-.232374E-32
O14, 24 atoms: 1 F= -.24495889E+03 E0= -.24495889E+03  d E =-.155794E-16
O15, 24 atoms: 1 F= -.24494725E+03 E0= -.24494725E+03  d E =-.558684E-33
O16, 24 atoms: 1 F= -.24494281E+03 E0= -.24494281E+03  d E =-.274247E-21
O17, 24 atoms: 1 F= -.24487902E+03 E0= -.24487902E+03  d E =-.257487E-11
O18, 24 atoms: 1 F= -.24485129E+03 E0= -.24485129E+03  d E =-.856048E-19
O19, 24 atoms: 1 F= -.24484438E+03 E0= -.24484438E+03  d E =-.691059E-39
O20, 24 atoms: 1 F= -.24481907E+03 E0= -.24481907E+03  d E =-.544851E-43

Orderings in DFT, in meV per atom from the lowest. Those without an earlier name are named O with their rank
| Ordering | Atoms | Space group | Volume (Å³/atom) | Gap in r²SCAN+rVV10 (eV) | DFT | Predicted with it left out |
| --- | --- | --- | --- | --- | --- | --- |
| F1-1 | 24 | P-1 | 17.58 | 3.571 | 0.00 | 7.39 |
| O2 | 24 | P1 | 17.39 | 3.587 | 6.10 | 6.30 |
| O3 | 48 | P1 | 17.43 | 3.354 | 6.75 | 6.16 |
| F1-5 | 48 | P-1 | 17.33 | 3.552 | 7.13 | 6.43 |
| O5 | 24 | P1 | 17.59 | 3.453 | 8.04 | 6.20 |
| O6 | 24 | P-1 | 17.34 | 3.375 | 10.38 | 11.12 |
| O7 | 24 | P1 | 17.52 | 3.520 | 11.11 | 15.26 |
| F1-50 | 48 | P1 | 17.40 | 3.563 | 11.91 | 11.38 |
| O9 | 24 | P-1 | 17.41 | 3.482 | 12.04 | 12.96 |
| O10 | 24 | P1 | 17.43 | 3.626 | 12.66 | 12.29 |
| O11 | 24 | P1 | 17.16 | 3.000 | 12.86 | 13.75 |
| F1-203 | 48 | P1 | 17.43 | 3.587 | 13.56 | 13.67 |
| O13 | 24 | P1 | 17.41 | 3.461 | 13.57 | 10.49 |
| O14 | 24 | P1 | 17.22 | 3.548 | 14.27 | 12.32 |
| O15 | 24 | P1 | 17.37 | 3.360 | 14.75 | 16.10 |
| O16 | 24 | P1 | 17.31 | 3.312 | 14.94 | 13.78 |
| O17 | 24 | P1 | 17.36 | 3.522 | 17.60 | 12.57 |
| O18 | 24 | P1 | 17.48 | 3.317 | 18.75 | 20.13 |
| O19 | 24 | P1 | 17.59 | 3.247 | 19.04 | 18.03 |
| O20 | 24 | P-1 | 17.35 | 3.237 | 20.09 | 20.38 |

## The lowest new orderings as DFT relaxed them

O2: a 5.752, b 6.978, c 10.404, α 90.4, β 89.7, γ 91.1
O 0.738 0.272 0.050
O 0.473 0.231 0.351
O 0.017 0.213 0.343
O 0.407 0.889 0.007
O 0.979 0.771 0.072
O 0.749 0.762 0.447
O 0.232 0.212 0.568
O 0.336 0.672 0.214
O 0.913 0.771 0.684
O 0.676 0.158 0.808
O 0.460 0.721 0.643
O 0.070 0.327 0.879
Ag 0.762 0.848 0.893
K 0.250 0.011 0.775
K 0.708 0.980 0.217
K 0.241 0.212 0.103
K 0.739 0.129 0.559
K 0.229 0.848 0.434
Se 0.773 0.347 0.897
Se 0.258 0.690 0.058
Se 0.237 0.326 0.424
Se 0.725 0.644 0.589
Ag 0.247 0.512 0.746
K 0.759 0.506 0.248
Energy 6.10 meV per atom.

O5: a 5.730, b 7.105, c 10.372, α 91.1, β 89.9, γ 91.4
O 0.722 0.192 0.058
O 0.500 0.281 0.338
O 0.037 0.262 0.327
O 0.252 0.777 0.955
O 0.924 0.694 0.127
O 0.924 0.870 0.498
O 0.254 0.277 0.555
O 0.344 0.824 0.202
O 0.885 0.668 0.711
O 0.588 0.192 0.812
O 0.506 0.785 0.594
O 0.031 0.258 0.876
K 0.732 0.849 0.920
K 0.214 0.995 0.724
K 0.756 0.980 0.266
K 0.249 0.158 0.095
K 0.745 0.200 0.564
Ag 0.278 0.776 0.412
Se 0.758 0.317 0.919
Se 0.216 0.665 0.096
Se 0.256 0.374 0.408
Se 0.771 0.685 0.562
K 0.295 0.507 0.758
Ag 0.742 0.466 0.229
Energy 8.04 meV per atom.

O6: a 5.949, b 6.880, c 10.179, α 88.6, β 89.0, γ 92.3
O 0.681 0.231 0.056
O 0.443 0.173 0.414
O 0.062 0.272 0.305
O 0.317 0.773 0.945
O 0.984 0.758 0.119
O 0.903 0.727 0.435
O 0.094 0.277 0.565
O 0.406 0.770 0.200
O 0.936 0.732 0.695
O 0.592 0.235 0.800
O 0.555 0.831 0.587
O 0.015 0.246 0.881
K 0.752 0.875 0.913
K 0.246 0.011 0.731
K 0.752 0.993 0.269
K 0.246 0.130 0.087
Ag 0.734 0.154 0.581
Ag 0.264 0.849 0.419
Se 0.764 0.345 0.912
Se 0.234 0.659 0.089
Se 0.237 0.343 0.424
Se 0.761 0.661 0.577
K 0.279 0.512 0.748
K 0.720 0.492 0.253
Energy 10.38 meV per atom.

O7: a 5.860, b 6.906, c 10.395, α 89.6, β 90.8, γ 89.7
O 0.669 0.222 0.061
O 0.409 0.227 0.329
O 0.957 0.257 0.352
O 0.285 0.748 0.941
O 0.955 0.739 0.115
O 0.774 0.780 0.433
O 0.225 0.231 0.559
O 0.383 0.822 0.185
O 0.984 0.756 0.661
O 0.659 0.220 0.804
O 0.534 0.771 0.647
O 0.057 0.244 0.932
K 0.747 0.850 0.901
K 0.256 0.013 0.765
Ag 0.871 0.016 0.214
Ag 0.284 0.143 0.109
K 0.719 0.138 0.553
K 0.258 0.862 0.431
Se 0.784 0.334 0.931
Se 0.232 0.667 0.091
Se 0.207 0.344 0.414
Se 0.762 0.663 0.577
K 0.281 0.489 0.755
K 0.686 0.515 0.247
Energy 11.11 meV per atom.

O9: a 5.837, b 6.943, c 10.324, α 88.1, β 88.8, γ 88.0
O 0.630 0.272 0.059
O 0.489 0.239 0.365
O 0.043 0.236 0.328
O 0.368 0.733 0.942
O 0.961 0.736 0.067
O 0.796 0.763 0.434
O 0.202 0.242 0.567
O 0.334 0.848 0.185
O 0.955 0.768 0.673
O 0.664 0.157 0.815
O 0.510 0.766 0.636
O 0.037 0.269 0.934
Ag 0.752 0.837 0.890
K 0.243 0.009 0.778
K 0.755 0.996 0.222
Ag 0.246 0.167 0.110
K 0.750 0.130 0.564
K 0.248 0.875 0.437
Se 0.754 0.330 0.914
Se 0.244 0.674 0.086
Se 0.241 0.346 0.417
Se 0.758 0.659 0.584
K 0.264 0.497 0.759
K 0.734 0.508 0.241
Energy 12.04 meV per atom.

O10: a 5.797, b 6.933, c 10.424, α 89.1, β 90.6, γ 86.8
O 0.707 0.250 0.064
O 0.493 0.258 0.365
O 0.057 0.175 0.344
O 0.348 0.781 0.951
O 0.965 0.750 0.086
O 0.848 0.756 0.443
O 0.221 0.273 0.570
O 0.371 0.774 0.206
O 0.896 0.773 0.697
O 0.631 0.165 0.820
O 0.477 0.785 0.590
O 0.035 0.296 0.892
Ag 0.749 0.856 0.908
K 0.235 0.013 0.754
K 0.734 0.984 0.244
K 0.247 0.140 0.096
K 0.746 0.136 0.569
Ag 0.235 0.856 0.417
Se 0.749 0.336 0.913
Se 0.246 0.662 0.081
Se 0.229 0.338 0.413
Se 0.742 0.665 0.581
K 0.270 0.527 0.752
K 0.749 0.504 0.250
Energy 12.66 meV per atom.

O11: a 5.943, b 6.734, c 10.296, α 89.7, β 90.6, γ 89.7
O 0.695 0.241 0.053
O 0.506 0.241 0.390
O 0.078 0.235 0.319
O 0.309 0.774 0.931
O 0.989 0.763 0.109
O 0.803 0.763 0.447
O 0.192 0.228 0.571
O 0.415 0.769 0.183
O 0.983 0.747 0.684
O 0.519 0.257 0.815
O 0.537 0.771 0.651
O 0.965 0.236 0.850
K 0.744 0.865 0.900
Ag 0.249 0.003 0.752
K 0.748 0.002 0.250
K 0.236 0.146 0.068
K 0.755 0.140 0.598
K 0.262 0.858 0.435
Se 0.733 0.355 0.908
Se 0.241 0.660 0.074
Se 0.255 0.344 0.428
Se 0.766 0.650 0.592
Ag 0.250 0.502 0.751
K 0.748 0.502 0.250
Energy 12.86 meV per atom.

O13: a 5.693, b 6.928, c 10.601, α 91.3, β 90.0, γ 88.6
O 0.695 0.223 0.052
O 0.464 0.220 0.371
O 0.003 0.239 0.371
O 0.274 0.751 0.929
O 0.943 0.692 0.100
O 0.748 0.760 0.433
O 0.237 0.284 0.586
O 0.340 0.856 0.169
O 0.976 0.773 0.649
O 0.723 0.172 0.805
O 0.513 0.763 0.648
O 0.090 0.315 0.930
K 0.747 0.820 0.890
K 0.248 0.037 0.765
K 0.763 0.988 0.236
Ag 0.265 0.131 0.070
K 0.741 0.140 0.567
K 0.251 0.868 0.431
Se 0.785 0.334 0.920
Se 0.235 0.667 0.077
Se 0.237 0.353 0.432
Se 0.752 0.656 0.577
Ag 0.241 0.531 0.749
K 0.709 0.479 0.249
Energy 13.57 meV per atom.

O14: a 6.023, b 6.765, c 10.147, α 89.8, β 88.4, γ 91.0
O 0.687 0.276 0.075
O 0.466 0.207 0.426
O 0.089 0.246 0.301
O 0.314 0.764 0.934
O 0.015 0.776 0.129
O 0.819 0.696 0.419
O 0.089 0.251 0.563
O 0.445 0.765 0.180
O 0.959 0.744 0.662
O 0.575 0.229 0.826
O 0.543 0.816 0.611
O 0.999 0.244 0.887
K 0.757 0.866 0.915
K 0.243 0.010 0.739
K 0.744 0.013 0.269
K 0.266 0.140 0.077
Ag 0.727 0.144 0.594
K 0.232 0.851 0.414
Se 0.758 0.359 0.919
Se 0.252 0.657 0.083
Se 0.230 0.344 0.427
Se 0.745 0.646 0.578
K 0.267 0.501 0.744
Ag 0.757 0.510 0.235
Energy 14.27 meV per atom.

O15: a 5.871, b 6.857, c 10.358, α 89.6, β 89.2, γ 90.9
O 0.688 0.228 0.065
O 0.455 0.184 0.359
O 0.013 0.249 0.331
O 0.305 0.769 0.948
O 0.985 0.764 0.130
O 0.878 0.781 0.436
O 0.195 0.260 0.564
O 0.423 0.783 0.194
O 0.907 0.757 0.693
O 0.590 0.234 0.813
O 0.502 0.778 0.585
O 0.019 0.245 0.888
K 0.752 0.872 0.927
K 0.252 0.001 0.744
Ag 0.762 0.992 0.256
K 0.244 0.138 0.103
K 0.748 0.142 0.566
Ag 0.268 0.855 0.403
Se 0.762 0.343 0.923
Se 0.240 0.665 0.093
Se 0.244 0.336 0.411
Se 0.759 0.666 0.569
K 0.266 0.511 0.751
K 0.721 0.501 0.253
Energy 14.75 meV per atom.

O16: a 5.675, b 6.901, c 10.614, α 91.4, β 89.5, γ 88.4
O 0.736 0.228 0.045
O 0.469 0.217 0.340
O 0.002 0.216 0.336
O 0.286 0.817 0.955
O 0.963 0.742 0.126
O 0.743 0.747 0.445
O 0.226 0.212 0.554
O 0.404 0.801 0.197
O 0.951 0.773 0.666
O 0.689 0.191 0.797
O 0.489 0.730 0.655
O 0.076 0.345 0.894
K 0.757 0.848 0.907
K 0.247 0.039 0.761
Ag 0.750 0.984 0.238
K 0.248 0.162 0.102
K 0.735 0.128 0.554
K 0.240 0.840 0.433
Se 0.772 0.351 0.909
Se 0.248 0.682 0.084
Se 0.228 0.322 0.414
Se 0.748 0.641 0.588
Ag 0.251 0.541 0.763
K 0.718 0.494 0.246
Energy 14.94 meV per atom.

O17: a 5.860, b 6.857, c 10.374, α 89.1, β 89.3, γ 88.1
O 0.679 0.254 0.055
O 0.500 0.228 0.410
O 0.086 0.241 0.309
O 0.359 0.764 0.942
O 0.976 0.767 0.082
O 0.817 0.744 0.439
O 0.128 0.246 0.563
O 0.379 0.769 0.198
O 0.937 0.779 0.684
O 0.639 0.159 0.810
O 0.503 0.786 0.622
O 0.030 0.296 0.895
Ag 0.755 0.839 0.900
K 0.237 0.016 0.759
K 0.743 0.997 0.247
K 0.250 0.130 0.082
Ag 0.734 0.144 0.588
K 0.237 0.876 0.432
Se 0.747 0.337 0.906
Se 0.244 0.658 0.076
Se 0.238 0.346 0.425
Se 0.750 0.662 0.589
K 0.272 0.513 0.746
K 0.738 0.501 0.247
Energy 17.60 meV per atom.

O18: a 5.960, b 6.905, c 10.234, α 91.4, β 92.1, γ 94.5
O 0.664 0.232 0.031
O 0.452 0.223 0.386
O 0.028 0.248 0.301
O 0.308 0.774 0.948
O 0.021 0.772 0.141
O 0.814 0.729 0.433
O 0.117 0.219 0.555
O 0.462 0.789 0.196
O 0.953 0.730 0.683
O 0.613 0.259 0.773
O 0.541 0.823 0.621
O 0.022 0.244 0.886
K 0.766 0.872 0.924
K 0.255 0.011 0.752
Ag 0.759 0.993 0.300
K 0.256 0.135 0.100
Ag 0.729 0.140 0.569
K 0.240 0.854 0.419
Se 0.778 0.351 0.904
Se 0.258 0.672 0.094
Se 0.216 0.335 0.422
Se 0.731 0.658 0.583
K 0.270 0.503 0.749
K 0.724 0.487 0.236
Energy 18.75 meV per atom.

O19: a 5.943, b 6.912, c 10.312, α 85.6, β 88.6, γ 88.9
O 0.636 0.295 0.055
O 0.471 0.226 0.377
O 0.026 0.245 0.353
O 0.312 0.747 0.929
O 0.975 0.743 0.104
O 0.781 0.769 0.433
O 0.203 0.223 0.587
O 0.386 0.843 0.169
O 0.977 0.767 0.661
O 0.599 0.225 0.809
O 0.530 0.767 0.650
O 0.001 0.190 0.914
K 0.754 0.849 0.891
Ag 0.260 0.995 0.765
K 0.768 0.020 0.230
Ag 0.297 0.137 0.046
K 0.752 0.132 0.573
K 0.258 0.868 0.434
Se 0.766 0.340 0.908
Se 0.247 0.676 0.087
Se 0.238 0.337 0.434
Se 0.764 0.661 0.586
K 0.260 0.487 0.759
K 0.718 0.511 0.254
Energy 19.04 meV per atom.

O20: a 5.895, b 6.870, c 10.278, α 90.2, β 90.0, γ 89.8
O 0.694 0.223 0.060
O 0.473 0.222 0.355
O 0.023 0.227 0.333
O 0.304 0.781 0.940
O 0.983 0.769 0.122
O 0.783 0.775 0.433
O 0.215 0.229 0.568
O 0.419 0.780 0.192
O 0.975 0.777 0.667
O 0.580 0.225 0.809
O 0.525 0.782 0.645
O 0.015 0.235 0.878
K 0.753 0.864 0.903
Ag 0.255 0.010 0.758
Ag 0.744 0.994 0.243
K 0.245 0.141 0.098
K 0.748 0.144 0.570
K 0.250 0.860 0.431
Se 0.758 0.333 0.917
Se 0.240 0.671 0.084
Se 0.239 0.332 0.418
Se 0.760 0.672 0.582
K 0.265 0.504 0.753
K 0.733 0.501 0.247
Energy 20.09 meV per atom.

## Every temperature

Canonical Monte Carlo (mchammer), cooling 16 boxes of 6×6×6 cells with 1728 shared sites, for about 64 kept sweeps at each temperature. Energies are from the lowest ordering in DFT, and ± is the standard error over the boxes. Vibrations are left out. The random limit has 12.78 meV per atom (± 1.06 over refits, a bar on its height over the lowest ordering's fitted energy), and an entropy of 0.1874 k per atom, from which the rest is integrated. Its error grows on cooling, and can take it below zero
| T (K) | Energy (meV/atom) | Heat capacity (k per shared site) | Entropy (k/atom) | Free energy (meV/atom) |
| --- | --- | --- | --- | --- |
| 40000 | 12.47 ± 0.01 | 0.000 ± 0.000 | 0.1874 | −633.49 |
| 16000 | 12.35 ± 0.01 | 0.001 ± 0.000 | 0.1873 | −245.95 |
| 9000 | 12.13 ± 0.01 | 0.002 ± 0.000 | 0.1871 | −132.99 |
| 6000 | 11.87 ± 0.02 | 0.004 ± 0.000 | 0.1867 | −84.66 |
| 4000 | 11.54 ± 0.01 | 0.009 ± 0.001 | 0.1859 | −52.54 |
| 3000 | 11.19 ± 0.01 | 0.016 ± 0.001 | 0.1847 | −36.56 |
| 2400 | 10.87 ± 0.01 | 0.023 ± 0.001 | 0.1833 | −27.04 |
| 2000 | 10.55 ± 0.01 | 0.032 ± 0.002 | 0.1816 | −20.75 |
| 1700 | 10.22 ± 0.01 | 0.045 ± 0.003 | 0.1795 | −16.08 |
| 1450 | 9.86 ± 0.01 | 0.054 ± 0.003 | 0.1769 | −12.24 |
| 1200 | 9.37 ± 0.01 | 0.074 ± 0.005 | 0.1726 | −8.47 |
| 1050 | 9.02 ± 0.01 | 0.098 ± 0.007 | 0.1690 | −6.26 |
| 900 | 8.60 ± 0.01 | 0.116 ± 0.005 | 0.1638 | −4.11 |
| 780 | 8.15 ± 0.01 | 0.144 ± 0.007 | 0.1576 | −2.45 |
| 680 | 7.62 ± 0.02 | 0.215 ± 0.016 | 0.1492 | −1.12 |
| 600 | 5.86 ± 0.11 | 0.913 ± 0.155 | 0.1171 | −0.20 |
| 520 | 4.46 ± 0.01 | 0.307 ± 0.022 | 0.0881 | 0.52 |
| 505 | 4.31 ± 0.01 | 0.290 ± 0.012 | 0.0845 | 0.63 |
| 486 | 4.14 ± 0.01 | 0.288 ± 0.010 | 0.0805 | 0.77 |
| 466 | 3.98 ± 0.01 | 0.303 ± 0.019 | 0.0766 | 0.90 |
| 450 | 3.83 ± 0.01 | 0.348 ± 0.020 | 0.0729 | 1.00 |
| 428 | 3.50 ± 0.03 | 0.480 ± 0.032 | 0.0640 | 1.13 |
| 408 | 3.14 ± 0.02 | 0.457 ± 0.032 | 0.0542 | 1.24 |
| 390 | 2.90 ± 0.02 | 0.374 ± 0.023 | 0.0471 | 1.31 |
| 369 | 2.69 ± 0.01 | 0.321 ± 0.033 | 0.0408 | 1.39 |
| 350 | 2.52 ± 0.01 | 0.236 ± 0.018 | 0.0353 | 1.46 |
| 340 | 2.45 ± 0.01 | 0.209 ± 0.009 | 0.0330 | 1.49 |
| 330 | 2.39 ± 0.01 | 0.202 ± 0.013 | 0.0308 | 1.51 |
| 311 | 2.29 ± 0.01 | 0.165 ± 0.010 | 0.0273 | 1.56 |
| 300 | 2.23 ± 0.01 | 0.158 ± 0.013 | 0.0250 | 1.59 |
| 260 | 2.06 ± 0.01 | 0.093 ± 0.011 | 0.0177 | 1.66 |
| 225 | 1.95 ± 0.01 | 0.054 ± 0.011 | 0.0127 | 1.71 |
| 195 | 1.88 ± 0.01 | 0.034 ± 0.004 | 0.0088 | 1.74 |
| 170 | 1.84 ± 0.01 | 0.023 ± 0.007 | 0.0059 | 1.75 |
| 145 | 1.81 ± 0.00 | 0.010 ± 0.002 | 0.0041 | 1.76 |
| 125 | 1.80 ± 0.00 | 0.011 ± 0.003 | 0.0030 | 1.77 |
| 105 | 1.80 ± 0.00 | 0.005 ± 0.002 | 0.0025 | 1.77 |
| 90 | 1.79 ± 0.00 | 0.002 ± 0.001 | 0.0014 | 1.78 |
| 75 | 1.78 ± 0.00 | 0.001 ± 0.000 | 0.0011 | 1.78 |
| 62 | 1.78 ± 0.00 | 0.000 ± 0.000 | 0.0009 | 1.78 |
| 50 | 1.78 ± 0.00 | 0.000 ± 0.000 | 0.0007 | 1.78 |
| 40 | 1.78 ± 0.00 | 0.000 ± 0.000 | 0.0006 | 1.78 |

Order of K/Ag in those boxes. α is the Warren–Cowley parameter of a shell, with its number of neighbours: negative where unlike neighbours are commoner than by chance. The strongest wave's share of the occupations' variance, and the correlation beyond a quarter of the box along each axis (a root mean square), are near 0 without long-range order. Both leave out the order that comes from each element's preference for kinds of site, which the next table has, so they are also 0 in a crystal that is fully ordered in that way
| T (K) | α at 3.57 Å (4.5) | α at 4.14 Å (3.5) | α at 4.46 Å (0.5) | α at 5.85 Å (10.5) | α at 6.93 Å (17) | Strongest wave | Far along a | Far along b | Far along c |
| --- | --- | --- | --- | --- | --- | --- | --- | --- | --- |
| 40000 | 0.005 | −0.007 | −0.016 | −0.001 | 0.003 | 0.020 | 0.02 | 0.03 | 0.03 |
| 16000 | 0.010 | −0.011 | −0.004 | −0.003 | 0.005 | 0.020 | 0.03 | 0.03 | 0.03 |
| 9000 | 0.023 | −0.019 | −0.022 | −0.006 | 0.009 | 0.020 | 0.02 | 0.03 | 0.03 |
| 6000 | 0.033 | −0.031 | −0.026 | −0.007 | 0.012 | 0.019 | 0.03 | 0.02 | 0.03 |
| 4000 | 0.053 | −0.046 | −0.040 | −0.009 | 0.017 | 0.020 | 0.03 | 0.03 | 0.03 |
| 3000 | 0.071 | −0.056 | −0.049 | −0.008 | 0.019 | 0.020 | 0.03 | 0.02 | 0.03 |
| 2400 | 0.087 | −0.070 | −0.060 | −0.008 | 0.023 | 0.020 | 0.03 | 0.03 | 0.02 |
| 2000 | 0.102 | −0.082 | −0.071 | −0.007 | 0.026 | 0.020 | 0.03 | 0.03 | 0.03 |
| 1700 | 0.118 | −0.092 | −0.086 | −0.003 | 0.024 | 0.020 | 0.03 | 0.03 | 0.03 |
| 1450 | 0.131 | −0.103 | −0.096 | 0.001 | 0.025 | 0.020 | 0.03 | 0.03 | 0.02 |
| 1200 | 0.149 | −0.113 | −0.115 | 0.012 | 0.026 | 0.021 | 0.03 | 0.03 | 0.03 |
| 1050 | 0.163 | −0.124 | −0.111 | 0.019 | 0.025 | 0.020 | 0.03 | 0.02 | 0.03 |
| 900 | 0.179 | −0.122 | −0.113 | 0.032 | 0.026 | 0.021 | 0.03 | 0.03 | 0.03 |
| 780 | 0.199 | −0.115 | −0.107 | 0.052 | 0.029 | 0.023 | 0.03 | 0.03 | 0.03 |
| 680 | 0.230 | −0.093 | −0.078 | 0.081 | 0.043 | 0.030 | 0.03 | 0.04 | 0.03 |
| 600 | 0.402 | 0.139 | 0.192 | 0.259 | 0.212 | 0.151 | 0.25 | 0.27 | 0.09 |
| 520 | 0.554 | 0.304 | 0.376 | 0.391 | 0.361 | 0.259 | 0.50 | 0.50 | 0.15 |
| 505 | 0.570 | 0.324 | 0.393 | 0.406 | 0.377 | 0.270 | 0.51 | 0.52 | 0.16 |
| 486 | 0.591 | 0.347 | 0.407 | 0.425 | 0.397 | 0.288 | 0.54 | 0.54 | 0.17 |
| 466 | 0.605 | 0.375 | 0.435 | 0.446 | 0.416 | 0.304 | 0.55 | 0.56 | 0.18 |
| 450 | 0.621 | 0.401 | 0.453 | 0.465 | 0.434 | 0.323 | 0.57 | 0.58 | 0.19 |
| 428 | 0.650 | 0.468 | 0.539 | 0.511 | 0.474 | 0.364 | 0.59 | 0.62 | 0.22 |
| 408 | 0.681 | 0.536 | 0.640 | 0.559 | 0.515 | 0.405 | 0.62 | 0.66 | 0.26 |
| 390 | 0.700 | 0.577 | 0.696 | 0.586 | 0.543 | 0.429 | 0.61 | 0.73 | 0.27 |
| 369 | 0.721 | 0.608 | 0.741 | 0.609 | 0.567 | 0.448 | 0.62 | 0.77 | 0.29 |
| 350 | 0.740 | 0.631 | 0.776 | 0.626 | 0.586 | 0.462 | 0.65 | 0.79 | 0.30 |
| 340 | 0.747 | 0.641 | 0.792 | 0.634 | 0.594 | 0.469 | 0.66 | 0.79 | 0.30 |
| 330 | 0.756 | 0.649 | 0.801 | 0.641 | 0.603 | 0.474 | 0.66 | 0.81 | 0.30 |
| 311 | 0.765 | 0.663 | 0.824 | 0.652 | 0.614 | 0.485 | 0.68 | 0.82 | 0.31 |
| 300 | 0.775 | 0.670 | 0.831 | 0.657 | 0.623 | 0.488 | 0.68 | 0.83 | 0.31 |
| 260 | 0.797 | 0.692 | 0.868 | 0.676 | 0.643 | 0.504 | 0.71 | 0.86 | 0.32 |
| 225 | 0.813 | 0.707 | 0.892 | 0.687 | 0.658 | 0.512 | 0.72 | 0.87 | 0.33 |
| 195 | 0.821 | 0.715 | 0.908 | 0.695 | 0.666 | 0.518 | 0.73 | 0.88 | 0.33 |
| 170 | 0.830 | 0.719 | 0.914 | 0.698 | 0.673 | 0.521 | 0.73 | 0.89 | 0.33 |
| 145 | 0.834 | 0.720 | 0.918 | 0.699 | 0.675 | 0.522 | 0.74 | 0.89 | 0.33 |
| 125 | 0.836 | 0.722 | 0.921 | 0.701 | 0.676 | 0.522 | 0.74 | 0.90 | 0.33 |
| 105 | 0.837 | 0.723 | 0.921 | 0.702 | 0.678 | 0.523 | 0.74 | 0.89 | 0.33 |
| 90 | 0.840 | 0.724 | 0.923 | 0.702 | 0.678 | 0.523 | 0.74 | 0.90 | 0.33 |
| 75 | 0.840 | 0.722 | 0.924 | 0.701 | 0.679 | 0.523 | 0.74 | 0.90 | 0.33 |
| 62 | 0.842 | 0.723 | 0.924 | 0.702 | 0.679 | 0.523 | 0.74 | 0.90 | 0.33 |
| 50 | 0.841 | 0.723 | 0.924 | 0.702 | 0.679 | 0.523 | 0.74 | 0.90 | 0.33 |
| 40 | 0.841 | 0.723 | 0.925 | 0.702 | 0.679 | 0.523 | 0.74 | 0.90 | 0.33 |

The three sizes side by side, as 4×4×2 / 6×4×4 / 6×6×6 cells, with about 2574 / 216 / 64 kept sweeps at each temperature. A larger box whose energy stays above a smaller one's may have fallen out of equilibrium, and its entropy is then too high
| T (K) | Energy (meV/atom) | Heat capacity (k per shared site) | Strongest wave of K/Ag |
| --- | --- | --- | --- |
| 40000 | 12.52 / 12.50 / 12.47 | 0.00 / 0.00 / 0.00 | 0.10 / 0.04 / 0.02 |
| 16000 | 12.37 / 12.32 / 12.35 | 0.00 / 0.00 / 0.00 | 0.10 / 0.04 / 0.02 |
| 9000 | 12.15 / 12.13 / 12.13 | 0.00 / 0.00 / 0.00 | 0.10 / 0.04 / 0.02 |
| 6000 | 11.93 / 11.88 / 11.87 | 0.00 / 0.00 / 0.00 | 0.10 / 0.04 / 0.02 |
| 4000 | 11.58 / 11.53 / 11.54 | 0.01 / 0.01 / 0.01 | 0.10 / 0.04 / 0.02 |
| 3000 | 11.26 / 11.21 / 11.19 | 0.02 / 0.02 / 0.02 | 0.10 / 0.04 / 0.02 |
| 2400 | 10.90 / 10.89 / 10.87 | 0.02 / 0.02 / 0.02 | 0.10 / 0.04 / 0.02 |
| 2000 | 10.60 / 10.56 / 10.55 | 0.03 / 0.03 / 0.03 | 0.10 / 0.04 / 0.02 |
| 1700 | 10.25 / 10.22 / 10.22 | 0.04 / 0.04 / 0.05 | 0.10 / 0.04 / 0.02 |
| 1450 | 9.92 / 9.87 / 9.86 | 0.06 / 0.06 / 0.05 | 0.10 / 0.04 / 0.02 |
| 1200 | 9.46 / 9.41 / 9.37 | 0.07 / 0.07 / 0.07 | 0.10 / 0.04 / 0.02 |
| 1050 | 9.13 / 9.05 / 9.02 | 0.09 / 0.10 / 0.10 | 0.10 / 0.04 / 0.02 |
| 900 | 8.66 / 8.60 / 8.60 | 0.11 / 0.11 / 0.12 | 0.10 / 0.04 / 0.02 |
| 780 | 8.26 / 8.16 / 8.15 | 0.13 / 0.14 / 0.14 | 0.10 / 0.04 / 0.02 |
| 680 | 7.87 / 7.63 / 7.62 | 0.15 / 0.22 / 0.21 | 0.11 / 0.05 / 0.03 |
| 600 | 7.50 / 6.54 / 5.86 | 0.19 / 0.65 / 0.91 | 0.11 / 0.12 / 0.15 |
| 520 | 7.03 / 4.61 / 4.46 | 0.24 / 0.98 / 0.31 | 0.12 / 0.34 / 0.26 |
| 505 | 6.92 / 4.20 / 4.31 | 0.26 / 0.75 / 0.29 | 0.12 / 0.39 / 0.27 |
| 486 | 6.77 / 3.80 / 4.14 | 0.29 / 0.69 / 0.29 | 0.13 / 0.44 / 0.29 |
| 466 | 6.58 / 3.44 / 3.98 | 0.35 / 0.49 / 0.30 | 0.14 / 0.48 / 0.30 |
| 450 | 6.41 / 3.25 / 3.83 | 0.38 / 0.42 / 0.35 | 0.15 / 0.50 / 0.32 |
| 428 | 6.13 / 3.00 / 3.50 | 0.45 / 0.36 / 0.48 | 0.16 / 0.52 / 0.36 |
| 408 | 5.90 / 2.78 / 3.14 | 0.47 / 0.31 / 0.46 | 0.18 / 0.55 / 0.41 |
| 390 | 5.63 / 2.64 / 2.90 | 0.51 / 0.30 / 0.37 | 0.20 / 0.56 / 0.43 |
| 369 | 5.34 / 2.49 / 2.69 | 0.49 / 0.25 / 0.32 | 0.22 / 0.58 / 0.45 |
| 350 | 5.06 / 2.35 / 2.52 | 0.44 / 0.23 / 0.24 | 0.24 / 0.59 / 0.46 |
| 340 | 4.94 / 2.30 / 2.45 | 0.42 / 0.21 / 0.21 | 0.25 / 0.60 / 0.47 |
| 330 | 4.83 / 2.24 / 2.39 | 0.38 / 0.21 / 0.20 | 0.25 / 0.60 / 0.47 |
| 311 | 4.62 / 2.11 / 2.29 | 0.32 / 0.18 / 0.17 | 0.26 / 0.62 / 0.48 |
| 300 | 4.53 / 2.06 / 2.23 | 0.31 / 0.15 / 0.16 | 0.27 / 0.62 / 0.49 |
| 260 | 4.19 / 1.90 / 2.06 | 0.26 / 0.10 / 0.09 | 0.29 / 0.64 / 0.50 |
| 225 | 3.92 / 1.81 / 1.95 | 0.28 / 0.06 / 0.05 | 0.31 / 0.65 / 0.51 |
| 195 | 3.68 / 1.73 / 1.88 | 0.21 / 0.03 / 0.03 | 0.35 / 0.66 / 0.52 |
| 170 | 3.56 / 1.73 / 1.84 | 0.12 / 0.02 / 0.02 | 0.36 / 0.66 / 0.52 |
| 145 | 3.51 / 1.70 / 1.81 | 0.04 / 0.01 / 0.01 | 0.37 / 0.66 / 0.52 |
| 125 | 3.49 / 1.69 / 1.80 | 0.02 / 0.00 / 0.01 | 0.37 / 0.67 / 0.52 |
| 105 | 3.48 / 1.69 / 1.80 | 0.01 / 0.00 / 0.01 | 0.37 / 0.67 / 0.52 |
| 90 | 3.48 / 1.69 / 1.79 | 0.00 / 0.00 / 0.00 | 0.37 / 0.67 / 0.52 |
| 75 | 3.48 / 1.69 / 1.78 | 0.00 / 0.00 / 0.00 | 0.37 / 0.67 / 0.52 |
| 62 | 3.48 / 1.69 / 1.78 | 0.00 / 0.00 / 0.00 | 0.37 / 0.67 / 0.52 |
| 50 | 3.48 / 1.69 / 1.78 | 0.00 / 0.00 / 0.00 | 0.37 / 0.67 / 0.52 |
| 40 | 3.48 / 1.69 / 1.78 | 0.00 / 0.00 / 0.00 | 0.37 / 0.67 / 0.52 |
